# Tests for magnetic moments: SrSn3PbTe9

The nominal charges in SrSn3PbTe9 are Sr +2, Sn +4, Pb +4 and Te -2.

Our DFT code, spin-polarised r²SCAN, polymorph F3 (state F3-527), seeded moments: parallel (some lines and columns)
Crystal: 42 atoms, lattice volume = 1385.642 Å³
Starting moments: Σ|m| = 42 μB on 42 of 42 sites
SCF iter   1: F=-289606.328726 eV  dr2=6.03e1  M=2.463 μB ∫|m|=2.807 μB
SCF iter   2: F=-289631.301974 eV  dr2=2.96e1  M=1.984 μB ∫|m|=2.389 μB
SCF iter  11: F=-289654.026978 eV  dr2=5.55e-4  M=0.162 μB ∫|m|=0.598 μB
SCF iter  21: F=-289654.027789 eV  dr2=1.38e-8  M=-0.049 μB ∫|m|=0.922 μB
SCF converged after 21 iterations
Magnetization: -0.0486 μB (314.9757 up, 315.0243 down)
Absolute magnetization: 0.9180 μB (∫|ρ↑−ρ↓|, with the PAW one-centre terms)
E sigma→0 (E₀):  -289654.015978 eV

Our DFT code, spin-polarised r²SCAN, polymorph F3 (state F3-527), seeded moments: opposed 1 (some lines and columns)
Crystal: 42 atoms, lattice volume = 1385.642 Å³
Starting moments: Σ|m| = 42 μB on 42 of 42 sites
SCF iter   1: F=-289609.259969 eV  dr2=5.72e1  M=0.119 μB ∫|m|=4.089 μB
SCF iter   2: F=-289609.249194 eV  dr2=5.05e1  M=0.129 μB ∫|m|=3.549 μB
SCF iter  13: F=-289654.025742 eV  dr2=4.30e-5  M=-0.005 μB ∫|m|=0.095 μB
SCF iter  24: F=-289654.025730 eV  dr2=6.43e-9  M=-0.000 μB ∫|m|=0.000 μB
SCF converged after 24 iterations
Magnetization: -0.0000 μB (315.0000 up, 315.0000 down)
Absolute magnetization: 0.0002 μB (∫|ρ↑−ρ↓|, with the PAW one-centre terms)
E sigma→0 (E₀):  -289654.012677 eV

Our DFT code, spin-polarised r²SCAN, polymorph F3 (state F3-527), seeded moments: opposed 2 (some lines and columns)
Crystal: 42 atoms, lattice volume = 1385.642 Å³
Starting moments: Σ|m| = 42 μB on 42 of 42 sites
SCF iter   1: F=-289609.584369 eV  dr2=5.68e1  M=0.323 μB ∫|m|=4.003 μB
SCF iter   2: F=-289629.462445 eV  dr2=3.18e1  M=0.396 μB ∫|m|=3.377 μB
SCF iter  14: F=-289654.026437 eV  dr2=6.30e-5  M=-0.038 μB ∫|m|=0.395 μB
SCF iter  27: F=-289654.027789 eV  dr2=6.82e-10  M=0.048 μB ∫|m|=0.922 μB
SCF converged after 27 iterations
Magnetization: 0.0485 μB (315.0242 up, 314.9758 down)
Absolute magnetization: 0.9183 μB (∫|ρ↑−ρ↓|, with the PAW one-centre terms)
E sigma→0 (E₀):  -289654.015978 eV

Fixed total moments in r²SCAN, polymorph F3 (state F3-527). The parallel start kept small moments, so its end isn't the state with M = 0
M (μB a cell)  E (eV)         above that end (meV a cell)
1.05           -289654.00592  10.06
2.1            -289653.96692  49.06
4.2            -289653.28932  726.66
8.4            -289651.18855  2827.43
16.8           -289644.66969  9346.28
